# Searches of neighbouring compositions: Be6Si2SeCl24

DFT here is VASP in r²SCAN+rVV10. “The potential” is a learned interatomic potential.

Be3SiSeCl14, as DFT relaxed it:
P1; a 6.177, b 7.937, c 10.326, α 94.4, β 100.5, γ 97.2
Be 0.863 0.928 0.818
Be 0.962 0.620 0.768
Be 0.082 0.306 0.745
Si 0.383 0.783 0.357
Se 0.629 0.317 0.038
Cl 0.863 0.345 0.228
Cl 0.391 0.260 0.779
Cl 0.788 0.003 0.989
Cl 0.167 0.838 0.840
Cl 0.665 0.703 0.734
Cl 0.345 0.191 0.103
Cl 0.676 0.909 0.334
Cl 0.153 0.782 0.190
Cl 0.560 0.579 0.051
Cl 0.031 0.484 0.611
Cl 0.852 0.098 0.680
Cl 0.422 0.539 0.391
Cl 0.000 0.444 0.905
Cl 0.277 0.902 0.508
Be has 4 Cl at 1.97–2.09 Å; Si has 4 Cl at 2.02 Å; Se has 3 Cl at 2.15–2.20 Å (and the next at 2.78).

The relaxation of Be3SiSeCl14 on the coarser k-mesh, printed by the script:
step   energy/eV  volume/Å³  force/(eV/Å)  pressure/GPa  cycles
   1  -140.93613     491.24        0.5505         0.817      11
   2  -140.93231    501.126         0.543         0.617      12
   3  -140.97091    491.074        0.0744         0.106      10
   4  -140.97128    491.262        0.0184         0.064      11

VASP's OSZICAR for Be3SiSeCl14, on the final 4×3×3 k-mesh:
       N       E                     dE             d eps       ncg     rms          rms(c)
DAV:   1    -0.141002717824E+03   -0.14100E+03   -0.33150E+00  3532   0.827E+00    0.356E+00
DAV:   2    -0.140974886972E+03    0.27831E-01   -0.13700E-01  3792   0.143E+00    0.225E+00
DAV:   3    -0.140972424763E+03    0.24622E-02   -0.57679E-02  3768   0.899E-01    0.502E-01
DAV:   4    -0.140972482935E+03   -0.58172E-04   -0.11955E-02  3888   0.441E-01    0.233E-01
DAV:   5    -0.140972300472E+03    0.18246E-03   -0.23523E-03  3840   0.164E-01    0.120E-01
DAV:   6    -0.140972259222E+03    0.41250E-04   -0.31945E-04  3920   0.610E-02    0.505E-02
DAV:   7    -0.140972229451E+03    0.29770E-04   -0.42307E-05  3952   0.384E-02    0.229E-02
DAV:   8    -0.140972220690E+03    0.87613E-05   -0.42517E-05  4216   0.303E-02    0.165E-02
DAV:   9    -0.140972219939E+03    0.75023E-06   -0.32540E-05  3656   0.226E-02
   1 F= -.14097222E+03 E0= -.14097222E+03  d E =-.234151E-11

Be4SiSeCl16, as DFT relaxed it:
P1; a 6.828, b 8.180, c 10.489, α 102.7, β 90.1, γ 101.6
Be 0.907 0.778 0.991
Be 0.592 0.476 0.097
Be 0.418 0.779 0.991
Be 0.592 0.480 0.780
Si 0.170 0.834 0.502
Se 0.828 0.300 0.409
Cl 0.872 0.631 0.125
Cl 0.197 0.923 0.017
Cl 0.541 0.328 0.225
Cl 0.556 0.327 0.911
Cl 0.382 0.632 0.808
Cl 0.701 0.934 0.015
Cl 0.872 0.632 0.807
Cl 0.387 0.633 0.126
Cl 0.205 0.974 0.365
Cl 0.541 0.340 0.598
Cl 0.210 0.983 0.684
Cl 0.882 0.695 0.480
Cl 0.044 0.304 0.258
Cl 0.709 0.029 0.368
Cl 0.362 0.673 0.475
Cl 0.039 0.317 0.568
Be has 4 Cl at 1.98–2.08 Å; Si has 4 Cl at 2.01–2.05 Å; Se has 3 Cl at 2.15–2.17 Å (and the next at 2.80).

The relaxation of Be4SiSeCl16 on the coarser k-mesh, printed by the script:
step   energy/eV  volume/Å³  force/(eV/Å)  pressure/GPa  cycles
   1  -161.64083    559.326        0.5634          0.85      11
   2  -161.63563    570.574        0.5599         0.629      12
   3  -161.68049    559.104        0.0676         0.114      12
   4  -161.68113    559.175        0.0219         0.069      11

VASP's OSZICAR for Be4SiSeCl16, on the final 4×3×3 k-mesh:
       N       E                     dE             d eps       ncg     rms          rms(c)
DAV:   1    -0.161743634041E+03   -0.16174E+03   -0.38864E+00  4032   0.861E+00    0.372E+00
DAV:   2    -0.161715384022E+03    0.28250E-01   -0.21535E-01  4144   0.168E+00    0.236E+00
DAV:   3    -0.161709183615E+03    0.62004E-02   -0.67487E-02  4104   0.100E+00    0.585E-01
DAV:   4    -0.161709356975E+03   -0.17336E-03   -0.19567E-02  4336   0.512E-01    0.270E-01
DAV:   5    -0.161708901767E+03    0.45521E-03   -0.32415E-03  4328   0.182E-01    0.137E-01
DAV:   6    -0.161708667593E+03    0.23417E-03   -0.23952E-04  4480   0.680E-02    0.568E-02
DAV:   7    -0.161708511813E+03    0.15578E-03   -0.14827E-04  4472   0.725E-02    0.303E-02
DAV:   8    -0.161708481663E+03    0.30150E-04   -0.20723E-04  4640   0.594E-02    0.222E-02
DAV:   9    -0.161708484491E+03   -0.28274E-05   -0.11339E-04  4640   0.370E-02    0.211E-02
DAV:  10    -0.161708481591E+03    0.28991E-05   -0.10751E-05  3216   0.118E-02
   1 F= -.16170848E+03 E0= -.16170848E+03  d E =-.349432E-13

Be6SiSeCl20, as DFT relaxed it:
P1; a 8.609, b 8.979, c 9.939, α 106.6, β 101.4, γ 95.6
Be 0.940 0.596 0.649
Be 0.510 0.608 0.917
Be 0.660 0.803 0.512
Be 0.667 0.620 0.178
Be 0.254 0.602 0.731
Be 0.606 0.410 0.394
Si 0.004 0.177 0.006
Se 0.291 0.079 0.483
Cl 0.080 0.177 0.411
Cl 0.174 0.037 0.986
Cl 0.818 0.065 0.056
Cl 0.925 0.221 0.818
Cl 0.727 0.435 0.241
Cl 0.238 0.862 0.308
Cl 0.843 0.795 0.678
Cl 0.195 0.003 0.643
Cl 0.746 0.619 0.994
Cl 0.384 0.421 0.740
Cl 0.100 0.384 0.161
Cl 0.080 0.604 0.843
Cl 0.774 0.400 0.569
Cl 0.495 0.602 0.453
Cl 0.455 0.210 0.313
Cl 0.427 0.599 0.093
Cl 0.120 0.593 0.538
Cl 0.439 0.783 0.840
Cl 0.754 0.824 0.341
Cl 0.574 0.996 0.596
Be has 4 Cl at 1.97–2.07 Å; Si has 4 Cl at 2.01–2.02 Å; Se has 3 Cl at 2.15–2.18 Å (and the next at 2.74).

The relaxation of Be6SiSeCl20 on the coarser k-mesh, printed by the script:
step   energy/eV  volume/Å³  force/(eV/Å)  pressure/GPa  cycles
   1   -203.0288    713.151        0.5506         0.776       9
   2  -203.02113    727.508         0.547         0.606       9
   3  -203.07197    706.506        0.0773          0.13      12
   4   -203.0738      712.7          0.06         0.016      11
   5  -203.07572    711.704        0.0089         0.069      10

VASP's OSZICAR for Be6SiSeCl20, on the final 3×3×3 k-mesh:
       N       E                     dE             d eps       ncg     rms          rms(c)
DAV:   1    -0.203117280798E+03   -0.20312E+03   -0.49503E+00  3598   0.848E+00    0.418E+00
DAV:   2    -0.203078717341E+03    0.38563E-01   -0.14324E-01  3984   0.130E+00    0.253E+00
DAV:   3    -0.203076535786E+03    0.21816E-02   -0.88219E-02  3768   0.880E-01    0.490E-01
DAV:   4    -0.203076111625E+03    0.42416E-03   -0.12572E-02  3864   0.397E-01    0.263E-01
DAV:   5    -0.203075876683E+03    0.23494E-03   -0.31427E-03  3912   0.154E-01    0.143E-01
DAV:   6    -0.203075873104E+03    0.35784E-05   -0.37386E-04  4000   0.603E-02    0.568E-02
DAV:   7    -0.203075849106E+03    0.23998E-04   -0.79202E-05  3920   0.430E-02    0.213E-02
DAV:   8    -0.203075848450E+03    0.65605E-06   -0.73556E-05  3912   0.259E-02
   1 F= -.20307585E+03 E0= -.20307585E+03  d E =-.142623E-22

Be5Si2SeCl22, as DFT relaxed it:
P1; a 8.303, b 8.811, c 11.795, α 84.1, β 71.9, γ 79.9
Be 0.041 0.489 0.253
Be 0.827 0.890 0.245
Be 0.353 0.522 0.244
Be 0.134 0.105 0.284
Be 0.436 0.136 0.308
Si 0.153 0.177 0.771
Si 0.568 0.570 0.620
Se 0.752 0.701 0.016
Cl 0.132 0.524 0.386
Cl 0.249 0.500 0.109
Cl 0.938 0.095 0.776
Cl 0.370 0.098 0.161
Cl 0.684 0.360 0.559
Cl 0.166 0.373 0.667
Cl 0.522 0.342 0.282
Cl 0.362 0.019 0.703
Cl 0.957 0.283 0.259
Cl 0.828 0.646 0.257
Cl 0.609 0.982 0.369
Cl 0.715 0.471 0.983
Cl 0.608 0.839 0.908
Cl 0.453 0.714 0.210
Cl 0.439 0.545 0.796
Cl 0.035 0.907 0.297
Cl 0.827 0.967 0.083
Cl 0.008 0.684 0.887
Cl 0.747 0.708 0.599
Cl 0.402 0.667 0.530
Cl 0.203 0.121 0.434
Cl 0.147 0.221 0.937
Be has 4 Cl at 1.96–2.14 Å; Si has 4 Cl at 2.02–2.03 Å; Se has 3 Cl at 2.15–2.19 Å (and the next at 2.78).

The relaxation of Be5Si2SeCl22 on the coarser k-mesh, printed by the script:
step   energy/eV  volume/Å³  force/(eV/Å)  pressure/GPa  cycles
   1  -221.13145    805.139        0.5764         0.732      12
   2   -221.1248    821.342        0.5673         0.536      12
   3  -221.17743    805.276        0.0542         0.067      11
   4  -221.17933    806.377        0.0333         0.043      11

VASP's OSZICAR for Be5Si2SeCl22, on the final 3×3×2 k-mesh:
       N       E                     dE             d eps       ncg     rms          rms(c)
DAV:   1    -0.221214380028E+03   -0.22121E+03   -0.52547E+00  2800   0.861E+00    0.462E+00
DAV:   2    -0.221185332253E+03    0.29048E-01   -0.25222E-01  3032   0.154E+00    0.295E+00
DAV:   3    -0.221180366856E+03    0.49654E-02   -0.80295E-02  2944   0.921E-01    0.642E-01
DAV:   4    -0.221180853345E+03   -0.48649E-03   -0.20263E-02  3048   0.453E-01    0.294E-01
DAV:   5    -0.221180461114E+03    0.39223E-03   -0.34851E-03  3024   0.163E-01    0.167E-01
DAV:   6    -0.221180322216E+03    0.13890E-03   -0.45964E-04  3088   0.647E-02    0.685E-02
DAV:   7    -0.221180212714E+03    0.10950E-03   -0.12279E-04  3064   0.582E-02    0.347E-02
DAV:   8    -0.221180190319E+03    0.22395E-04   -0.14470E-04  3096   0.416E-02    0.289E-02
DAV:   9    -0.221180185768E+03    0.45504E-05   -0.86939E-05  3304   0.286E-02
   1 F= -.22118019E+03 E0= -.22118019E+03  d E =-.658320E-21

SiCl4, as DFT relaxed it:
C2/c; a 11.208, b 5.286, c 10.397, α 90.0, β 117.5, γ 90.0
Si 4e 0.000 0.725 0.750
Cl 8f 0.882 0.944 0.803
Cl 8f 0.883 0.495 0.079
Si has 4 Cl at 2.02 Å.

The relaxation of SiCl4 on the coarser k-mesh, printed by the script:
step  energy/eV  volume/Å³  force/(eV/Å)  pressure/GPa  cycles
   1  -77.90845    344.427        0.0188        -0.556       8
   2  -77.93537    337.584        0.0195        -0.538       9
   3  -78.00102    321.199        0.0409        -0.461      10
   4  -78.05795    306.302         0.069        -0.318      10
   5  -78.10688    290.799        0.0832        -0.097       9
   6  -78.13405    273.101        0.0755         0.259      10
   7  -78.13461    273.053        0.0203         0.096      10
   8  -78.13467    273.416        0.0261        -0.012      11
   9  -78.13489    273.156        0.0028         0.074      10

VASP's OSZICAR for SiCl4, on the final 5×4×3 k-mesh:
       N       E                     dE             d eps       ncg     rms          rms(c)
DAV:   1    -0.781464091702E+02   -0.78146E+02   -0.17178E+00  2998   0.783E+00    0.345E+00
DAV:   2    -0.781355099663E+02    0.10899E-01   -0.47007E-02  3380   0.992E-01    0.231E+00
DAV:   3    -0.781351777924E+02    0.33217E-03   -0.21676E-02  3379   0.593E-01    0.137E-01
DAV:   4    -0.781348875564E+02    0.29024E-03   -0.15338E-03  3524   0.198E-01    0.881E-02
DAV:   5    -0.781348878581E+02   -0.30171E-06   -0.23093E-04  3613   0.619E-02    0.528E-02
DAV:   6    -0.781348988294E+02   -0.10971E-04   -0.33371E-05  3588   0.266E-02    0.185E-02
DAV:   7    -0.781349004027E+02   -0.15733E-05   -0.46326E-06  2621   0.125E-02
   1 F= -.78134900E+02 E0= -.78134900E+02  d E =-.164338E-15

The lowest states of the two searches for Be4SiSeCl16, in the potential:
group  atoms  Å³/atom  meV/atom
P1        22    25.42       0.0
P1        22    26.05       1.2
P1        44    26.21       2.5
P1        22    24.76       4.6
P1        22    23.46       5.2
P1        22    26.63       6.3
P1        22    26.63       6.3
P1        22    25.64       6.4
P1        22    24.71       6.4
P1        44    25.67       6.5
P1        22    24.17       8.8
P1        44    25.41      10.8

The lowest of them:
P1; a 6.763, b 8.231, c 10.524, α 102.9, β 90.1, γ 101.3
Be 0.905 0.773 0.991
Be 0.589 0.474 0.095
Be 0.416 0.775 0.991
Be 0.590 0.479 0.780
Si 0.171 0.836 0.504
Se 0.833 0.303 0.408
Cl 0.870 0.628 0.124
Cl 0.194 0.918 0.018
Cl 0.540 0.327 0.220
Cl 0.554 0.328 0.910
Cl 0.380 0.631 0.809
Cl 0.699 0.929 0.016
Cl 0.871 0.630 0.808
Cl 0.384 0.630 0.124
Cl 0.209 0.974 0.367
Cl 0.541 0.340 0.601
Cl 0.209 0.985 0.684
Cl 0.883 0.699 0.480
Cl 0.047 0.305 0.260
Cl 0.716 0.037 0.368
Cl 0.365 0.677 0.477
Cl 0.043 0.321 0.564
Be has 4 Cl at 1.97–2.06 Å; Si has 4 Cl at 2.00–2.04 Å; Se has 3 Cl at 2.12–2.14 Å (and the next at 2.84).

The lowest states of the two searches for Be5Si2SeCl22, in the potential:
group  atoms  Å³/atom  meV/atom
P1        30    26.84       0.0
P1        60    27.14       1.2
P1        60    27.24       1.3
P1        30    26.52       1.4
P1        60    27.67       1.7
P1        60    26.93       2.0
P1        60    27.07       2.1
P1        60    26.66       2.3
P1        60    27.00       3.4
P1        60    26.83       5.0
P1        60    26.84       5.1
P1        30    26.20       5.5

The lowest of them:
P1; a 8.296, b 8.815, c 11.783, α 84.2, β 72.1, γ 79.4
Be 0.041 0.490 0.255
Be 0.831 0.890 0.245
Be 0.354 0.521 0.242
Be 0.133 0.105 0.286
Be 0.437 0.134 0.305
Si 0.151 0.179 0.772
Si 0.565 0.570 0.621
Se 0.754 0.699 0.013
Cl 0.137 0.524 0.385
Cl 0.246 0.498 0.110
Cl 0.940 0.095 0.776
Cl 0.366 0.094 0.161
Cl 0.677 0.358 0.562
Cl 0.161 0.375 0.668
Cl 0.525 0.337 0.275
Cl 0.362 0.022 0.705
Cl 0.957 0.286 0.263
Cl 0.830 0.648 0.259
Cl 0.609 0.980 0.366
Cl 0.715 0.475 0.979
Cl 0.610 0.839 0.909
Cl 0.454 0.710 0.208
Cl 0.435 0.549 0.796
Cl 0.033 0.909 0.302
Cl 0.835 0.966 0.083
Cl 0.004 0.683 0.884
Cl 0.747 0.702 0.602
Cl 0.402 0.670 0.530
Cl 0.207 0.124 0.432
Cl 0.144 0.225 0.938
Be has 4 Cl at 1.95–2.12 Å; Si has 4 Cl at 2.01–2.02 Å; Se has 3 Cl at 2.13–2.15 Å (and the next at 2.81).

The lowest states of the two searches for Be3SiSeCl14, in the potential:
group  atoms  Å³/atom  meV/atom
P1        19    25.86       0.0
P1        19    25.95       1.5
P1        19    27.15       4.9
P1        19    26.72       5.2
P1        19    25.99       6.2
P1        19    26.17       6.7
P1        19    26.88       7.0
P1        19    26.11       7.2
P1        19    27.03       7.3
P1        38    26.30       7.9
P1        19    26.19       9.1
P1        19    26.45       9.2

The lowest of them:
P1; a 6.199, b 7.920, c 10.321, α 94.8, β 100.3, γ 97.5
Be 0.865 0.926 0.820
Be 0.963 0.619 0.767
Be 0.080 0.305 0.744
Si 0.384 0.784 0.358
Se 0.629 0.318 0.037
Cl 0.858 0.348 0.224
Cl 0.385 0.259 0.778
Cl 0.794 0.001 0.992
Cl 0.166 0.838 0.838
Cl 0.668 0.701 0.735
Cl 0.349 0.194 0.102
Cl 0.677 0.909 0.335
Cl 0.157 0.784 0.191
Cl 0.560 0.576 0.050
Cl 0.027 0.480 0.611
Cl 0.848 0.097 0.684
Cl 0.419 0.541 0.389
Cl 0.002 0.446 0.905
Cl 0.280 0.903 0.510
Be has 4 Cl at 1.95–2.08 Å; Si has 4 Cl at 2.01–2.02 Å; Se has 3 Cl at 2.13–2.16 Å (and the next at 2.79).

The lowest states of the two searches for Be5SiSeCl18, in the potential:
group  atoms  Å³/atom  meV/atom
P1        50    25.48       0.0
P1        50    25.82       0.8
P1        50    25.58       0.8
P1        25    25.46       6.3
P1        25    25.29       7.2
P1        50    25.89       9.0
P1        50    26.43      13.5
P1        50    26.77      18.4
P1        50    26.85      19.0
P1        50    26.80      19.0
P1        50    26.49      19.2
P1        50    26.60      20.4

The lowest of them:
P1; a 8.948, b 11.100, c 13.568, α 94.4, β 95.0, γ 107.3
Be 0.433 0.797 0.554
Be 0.698 0.734 0.169
Be 0.388 0.526 0.043
Be 0.379 0.805 0.140
Be 0.507 0.812 0.372
Be 0.013 0.781 0.039
Be 0.083 0.747 0.647
Be 0.847 0.488 0.486
Be 0.708 0.666 0.643
Be 0.937 0.692 0.856
Si 0.658 0.150 0.855
Si 0.199 0.168 0.388
Se 0.282 0.347 0.825
Se 0.832 0.312 0.278
Cl 0.676 0.752 0.317
Cl 0.615 0.553 0.109
Cl 0.973 0.601 0.976
Cl 0.363 0.381 0.681
Cl 0.403 0.591 0.910
Cl 0.287 0.618 0.144
Cl 0.592 0.303 0.248
Cl 0.859 0.145 0.931
Cl 0.262 0.343 0.028
Cl 0.266 0.874 0.596
Cl 0.246 0.880 0.050
Cl 0.601 0.933 0.498
Cl 0.201 0.125 0.242
Cl 0.597 0.845 0.093
Cl 0.755 0.578 0.764
Cl 0.790 0.110 0.235
Cl 0.486 0.989 0.863
Cl 0.603 0.300 0.920
Cl 0.140 0.748 0.795
Cl 0.041 0.567 0.589
Cl 0.351 0.672 0.431
Cl 0.913 0.374 0.141
Cl 0.902 0.552 0.355
Cl 0.651 0.536 0.524
Cl 0.066 0.386 0.795
Cl 0.401 0.169 0.465
Cl 0.797 0.302 0.480
Cl 0.937 0.798 0.172
Cl 0.521 0.728 0.671
Cl 0.900 0.845 0.928
Cl 0.685 0.176 0.712
Cl 0.896 0.814 0.624
Cl 0.397 0.898 0.278
Cl 0.188 0.141 0.792
Cl 0.017 0.044 0.440
Cl 0.179 0.346 0.406
Be has 4 Cl at 1.98–2.07 Å; Si has 4 Cl at 2.00–2.03 Å; Se has 3 Cl at 2.12–2.18 Å (and the next at 2.65).

The lowest states of the two searches for Be4Si2SeCl20, in the potential:
group  atoms  Å³/atom  meV/atom
P1        54    26.12       0.0
P1        54    26.10       0.3
P1        54    26.39       1.1
P1        54    26.18       1.3
P1        54    26.31       2.7
P1        54    25.66       5.3
P1        54    26.89       8.2
P1        54    26.47       9.2
P1        54    26.62      10.0
P1        54    27.01      10.6
P1        54    27.05      11.1
P1        54    26.72      11.7

The lowest of them:
P1; a 11.555, b 12.139, c 12.236, α 101.3, β 102.8, γ 116.4
Be 0.143 0.019 0.026
Be 0.844 0.963 0.852
Be 0.888 0.952 0.124
Be 0.869 0.719 0.915
Be 0.473 0.111 0.211
Be 0.491 0.006 0.440
Be 0.717 0.049 0.306
Be 0.731 0.309 0.466
Si 0.389 0.464 0.503
Si 0.074 0.522 0.255
Si 0.986 0.872 0.525
Si 0.463 0.517 0.030
Se 0.552 0.084 0.759
Se 0.027 0.539 0.792
Cl 0.029 0.057 0.592
Cl 0.782 0.746 0.471
Cl 0.088 0.832 0.655
Cl 0.053 0.856 0.388
Cl 0.502 0.700 0.094
Cl 0.604 0.493 0.136
Cl 0.467 0.481 0.864
Cl 0.275 0.389 0.027
Cl 0.029 0.336 0.186
Cl 0.262 0.647 0.256
Cl 0.074 0.559 0.422
Cl 0.930 0.545 0.152
Cl 0.456 0.924 0.818
Cl 0.696 0.228 0.931
Cl 0.390 0.908 0.530
Cl 0.406 0.147 0.748
Cl 0.937 0.334 0.755
Cl 0.189 0.569 0.720
Cl 0.849 0.490 0.571
Cl 0.152 0.593 0.973
Cl 0.530 0.434 0.600
Cl 0.199 0.330 0.490
Cl 0.428 0.645 0.583
Cl 0.399 0.448 0.339
Cl 0.080 0.827 0.961
Cl 0.794 0.001 0.001
Cl 0.097 0.062 0.173
Cl 0.779 0.769 0.789
Cl 0.055 0.068 0.898
Cl 0.827 0.761 0.065
Cl 0.600 0.299 0.318
Cl 0.608 0.936 0.389
Cl 0.588 0.039 0.156
Cl 0.615 0.196 0.549
Cl 0.359 0.998 0.291
Cl 0.846 0.235 0.417
Cl 0.352 0.118 0.065
Cl 0.758 0.017 0.733
Cl 0.843 0.982 0.274
Cl 0.810 0.531 0.860
Be has 4 Cl at 1.95–2.06 Å; Si has 4 Cl at 2.00–2.02 Å; Se has 3 Cl at 2.12–2.16 Å (and the next at 2.77).

The lowest states of the two searches for Be6SiSeCl20, in the potential:
group  atoms  Å³/atom  meV/atom
P1        28    25.47       0.0
P1        28    25.20       0.1
P1        28    25.34       0.3
P1        56    25.69       2.7
P1        28    23.97       3.7
P1        56    25.50       4.0
P1        56    26.30       4.2
P1        28    25.04       5.6
P1        28    24.67       7.3
P1        56    24.69       8.5
P1        28    25.59       9.2
P1        28    24.26       9.4

The lowest of them:
P1; a 8.598, b 9.021, c 9.933, α 106.8, β 101.2, γ 95.8
Be 0.941 0.594 0.646
Be 0.507 0.611 0.920
Be 0.662 0.800 0.513
Be 0.666 0.622 0.178
Be 0.253 0.602 0.733
Be 0.607 0.408 0.389
Si 0.004 0.176 0.006
Se 0.291 0.082 0.486
Cl 0.084 0.179 0.415
Cl 0.172 0.037 0.983
Cl 0.821 0.065 0.060
Cl 0.922 0.219 0.820
Cl 0.724 0.436 0.235
Cl 0.238 0.869 0.311
Cl 0.846 0.792 0.676
Cl 0.193 0.003 0.640
Cl 0.742 0.623 0.995
Cl 0.383 0.425 0.743
Cl 0.102 0.381 0.162
Cl 0.076 0.600 0.840
Cl 0.777 0.398 0.562
Cl 0.499 0.600 0.453
Cl 0.454 0.212 0.311
Cl 0.426 0.604 0.096
Cl 0.124 0.593 0.540
Cl 0.435 0.784 0.843
Cl 0.755 0.821 0.342
Cl 0.573 0.989 0.596
Be has 4 Cl at 1.95–2.06 Å; Si has 4 Cl at 2.01–2.02 Å; Se has 3 Cl at 2.12–2.15 Å (and the next at 2.77).
